# Inelastic neutron scattering: TaTi4NbVPS16Cl4, polymorph S42

The nominal charges in TaTi4NbVPS16Cl4 are Ta +5, Ti +4, Nb +5, V +5, P +5, S -2 and Cl -1.

Inelastic neutron scattering of polymorph S42: peaks of a powder's coherent one-phonon spectrum at 20 K, from the learned potential's phonons, averaged over Q from 2 to 10 1/Å
A peak is a bin, 0.92 meV wide, that stands over three combined standard errors above the dip between it and any higher one. The search starts after the first bin that lies wholly above 0.1 THz, and at most the ten highest are listed.
| Energy (meV) | THz | S (fm² per meV and atom) | Standard error of S over ten batches of directions |
| --- | --- | --- | --- |
| 12.4 | 3.00 | 0.0899 | ±0.0013 |
| 14.2 | 3.44 | 0.0854 | ±0.0010 |
| 17.9 | 4.33 | 0.0988 | ±0.0012 |
| 22.5 | 5.44 | 0.0708 | ±0.0012 |
| 28.0 | 6.77 | 0.0712 | ±0.0013 |
| 33.5 | 8.11 | 0.0337 | ±0.0004 |
| 36.3 | 8.77 | 0.0245 | ±0.0003 |
| 38.1 | 9.22 | 0.0225 | ±0.0004 |
| 40.0 | 9.66 | 0.0283 | ±0.0002 |
| 45.5 | 10.99 | 0.0164 | ±0.0004 |

Limits and warnings
The bars cover the sampling alone. Incoherent scattering, absorption, scattering by several phonons and the modes' widths are left out, as is which Q and E an instrument can reach.
No separate long-range electric term is added to the phonons, so the splitting of longitudinal from transverse optical modes is missing at Γ and rough near it.
The potential has no spins, and magnetic scattering is left out.

Wall time and hardware
The phonons, the pair distributions and the neutron spectra together, in the learned potential, for S42 (56 atoms in the cell): 72 s on one H100 and 20 CPU cores, both shared with up to five other calculations.
